# A pull to the peak of the stress for S2: K2NaCa6Ta6Tl2CuO24

Its self-consistent runs, the preliminary ones and those for corrections included. Energies and band edges depend on the cutoff and k-points, and different programs and functionals share no zero. A gap that is reported also takes in k-points off these meshes
| Program | Functional | Cutoff (eV) | Cell | Å³/atom | k-points | Energy (eV) | Band edges on its mesh (eV) | Pressure (GPa) | Largest force (eV/Å) |
| --- | --- | --- | --- | --- | --- | --- | --- | --- | --- |
| Our DFT code | r2scan+rvv10 | 500 | K2Na1Tl2Ca6Cu1Ta6O24 | 15.820 | 8 | −118383.86861 | 6.4072 9.7567 | −0.005 | 0.0070 |
| Our DFT code | r2scan+rvv10 | 500 | K2Na1Tl2Ca6Cu1Ta6O24 | 15.820 | 22 | −118383.86871 | 6.4050 9.7675 | −0.005 | 0.0069 |
| Our DFT code | r2scan+rvv10 | 500 | K2Na1Tl2Ca6Cu1Ta6O24 | 15.889 | 10 | −118383.84801 | 6.3256 9.6687 | −0.136 | 0.0014 |
| Our DFT code | r2scan+rvv10 | 500 | K2Na1Tl2Ca6Cu1Ta6O24 | 16.048 | 10 | −118383.82781 | 6.2005 9.5492 | −0.924 | 0.0018 |
| Our DFT code | r2scan+rvv10 | 500 | K2Na1Tl2Ca6Cu1Ta6O24 | 16.048 | 10 | −118383.82405 | 6.2040 9.5352 | −0.912 | 0.0015 |
| Our DFT code | r2scan+rvv10 | 500 | K2Na1Tl2Ca6Cu1Ta6O24 | 15.888 | 10 | −118383.81790 | 6.3062 9.6584 | −0.076 | 0.0021 |
| Our DFT code | r2scan+rvv10 | 500 | K2Na1Tl2Ca6Cu1Ta6O24 | 15.922 | 10 | −118383.84971 | 6.3021 9.6443 | −0.307 | 0.0009 |
| Our DFT code | r2scan+rvv10 | 500 | K2Na1Tl2Ca6Cu1Ta6O24 | 16.221 | 10 | −118383.56799 | 5.9928 9.3025 | −1.147 | 0.0017 |
| Our DFT code | r2scan+rvv10 | 500 | K2Na1Tl2Ca6Cu1Ta6O24 | 16.236 | 10 | −118383.56816 | 5.9808 9.2906 | −1.212 | 0.0013 |
| Our DFT code | r2scan+rvv10 | 500 | K2Na1Tl2Ca6Cu1Ta6O24 | 16.642 | 10 | −118382.69147 | 5.5983 8.8027 | −2.189 | 0.0064 |
| Our DFT code | r2scan+rvv10 | 500 | K2Na1Tl2Ca6Cu1Ta6O24 | 16.681 | 10 | −118382.69277 | 5.5754 8.7743 | −2.339 | 0.0031 |
| Our DFT code | r2scan+rvv10 | 500 | K2Na1Tl2Ca6Cu1Ta6O24 | 17.113 | 10 | −118381.31538 | 5.2302 8.2290 | −3.075 | 0.0039 |
| Our DFT code | r2scan+rvv10 | 500 | K2Na1Tl2Ca6Cu1Ta6O24 | 17.172 | 10 | −118381.31792 | 5.1949 8.1883 | −3.274 | 0.0065 |
| Our DFT code | r2scan+rvv10 | 500 | K2Na1Tl2Ca6Cu1Ta6O24 | 17.655 | 10 | −118379.55923 | 4.8926 7.5203 | −3.796 | 0.0034 |
| Our DFT code | r2scan+rvv10 | 500 | K2Na1Tl2Ca6Cu1Ta6O24 | 17.717 | 10 | −118379.56184 | 4.8604 7.4774 | −3.972 | 0.0039 |
| Our DFT code | r2scan+rvv10 | 500 | K2Na1Tl2Ca6Cu1Ta6O24 | 18.258 | 10 | −118377.50696 | 4.6739 6.7205 | −4.373 | 0.0075 |
| Our DFT code | r2scan+rvv10 | 500 | K2Na1Tl2Ca6Cu1Ta6O24 | 18.313 | 10 | −118377.51053 | 4.6490 6.6835 | −4.482 | 0.0048 |
| Our DFT code | r2scan+rvv10 | 500 | K2Na1Tl2Ca6Cu1Ta6O24 | 18.908 | 10 | −118375.79419 | 4.4410 6.3520 | −3.872 | 0.0058 |
| Our DFT code | r2scan+rvv10 | 500 | K2Na1Tl2Ca6Cu1Ta6O24 | 18.915 | 10 | −118376.08948 | 4.4530 6.3970 | −3.357 | 0.0067 |
| Our DFT code | r2scan+rvv10 | 500 | K2Na1Tl2Ca6Cu1Ta6O24 | 18.992 | 10 | −118376.24040 | 4.4323 6.4004 | −3.091 | 0.0054 |
| Our DFT code | r2scan+rvv10 | 500 | K2Na1Tl2Ca6Cu1Ta6O24 | 19.027 | 10 | −118376.26603 | 4.4186 6.3992 | −2.956 | 0.0045 |
| Our DFT code | r2scan+rvv10 | 500 | K2Na1Tl2Ca6Cu1Ta6O24 | 19.017 | 10 | −118376.26722 | 4.4181 6.4019 | −2.958 | 0.0064 |
| Our DFT code | r2scan+rvv10 | 500 | K2Na1Tl2Ca6Cu1Ta6O24 | 18.995 | 10 | −118376.26797 | 4.4178 6.4209 | −2.962 | 0.0076 |
| Our DFT code | r2scan+rvv10 | 500 | K2Na1Tl2Ca6Cu1Ta6O24 | 18.016 | 10 | −118378.56750 | 4.7329 7.0756 | −4.291 | 0.0087 |
| Our DFT code | r2scan+rvv10 | 500 | K2Na1Tl2Ca6Cu1Ta6O24 | 18.611 | 10 | −118376.64072 | 4.5776 6.6023 | −3.949 | 0.0087 |
| Our DFT code | r2scan+rvv10 | 500 | K2Na1Tl2Ca6Cu1Ta6O24 | 18.586 | 10 | −118376.85842 | 4.6106 6.6522 | −3.364 | 0.0061 |
| Our DFT code | r2scan+rvv10 | 500 | K2Na1Tl2Ca6Cu1Ta6O24 | 18.659 | 10 | −118376.96821 | 4.5990 6.6506 | −2.958 | 0.0064 |
| Our DFT code | r2scan+rvv10 | 500 | K2Na1Tl2Ca6Cu1Ta6O24 | 18.716 | 10 | −118376.97647 | 4.5769 6.6368 | −2.929 | 0.0041 |
| Our DFT code | r2scan+rvv10 | 500 | K2Na1Tl2Ca6Cu1Ta6O24 | 18.165 | 10 | −118378.04567 | 4.6875 6.8786 | −4.409 | 0.0058 |
| Our DFT code | r2scan+rvv10 | 500 | K2Na1Tl2Ca6Cu1Ta6O24 | 18.462 | 10 | −118376.96628 | 4.6176 6.5036 | −4.487 | 0.0055 |
| Our DFT code | r2scan+rvv10 | 500 | K2Na1Tl2Ca6Cu1Ta6O24 | 18.503 | 10 | −118377.09890 | 4.6231 6.7058 | −3.929 | 0.0068 |
| Our DFT code | r2scan+rvv10 | 500 | K2Na1Tl2Ca6Cu1Ta6O24 | 18.668 | 10 | −118377.27385 | 4.5696 6.6526 | −3.545 | 0.0069 |
| Our DFT code | r2scan+rvv10 | 500 | K2Na1Tl2Ca6Cu1Ta6O24 | 18.653 | 10 | −118377.32957 | 4.6055 6.6833 | −3.143 | 0.0103 |
| Our DFT code | r2scan+rvv10 | 500 | K2Na1Tl2Ca6Cu1Ta6O24 | 18.592 | 10 | −118377.33274 | 4.6349 6.7228 | −3.013 | 0.0030 |
| Our DFT code | r2scan+rvv10 | 500 | K2Na1Tl2Ca6Cu1Ta6O24 | 18.565 | 10 | −118377.33320 | 4.6461 6.7393 | −2.976 | 0.0086 |
